# Thermal conductivity of the lattice: Ag4B2OF8, polymorph S2

The nominal charges in Ag4B2OF8 are Ag +1, B +3, O -2 and F -1.

Thermal conductivity of the lattice of polymorph S2, from three-phonon and isotope scattering in the learned potential (phono3py, relaxation times, with the terms between branches)
| T (K) | Mean over directions (W/(m K)) | Share from coherence between branches |
| --- | --- | --- |
| 100 | 0.654 | 42% |
| 200 | 0.564 | 62% |
| 300 | 0.545 | 72% |
| 600 | 0.560 | 84% |
| 900 | 0.582 | 89% |

At 300 K, in W/(m K)
| Mean | Error bar | Along a | Along b | Along c | Mean with 30 nm grains |
| --- | --- | --- | --- | --- | --- |
| 0.55 | ±0.09 | 0.491 | 0.715 | 0.404 | 0.534 |

Sources of the error bar of S2, added in quadrature
| Source | Arithmetic | Change (W/(m K)) |
| --- | --- | --- |
| Mesh, carried on to an endless one | (0.545 − 0.514)/(∛(60/24) − 1) | 0.087 |
| Range of the constants | 0.504 − 0.514 | −0.010 |

Diffusivity κ/C and effusivity √(κC) of S2, from the mean conductivity and the harmonic heat capacity
| T (K) | κ (W/(m K)) | C (MJ/(m³ K)) | Diffusivity (mm²/s) | Effusivity (W √s/(m² K)) |
| --- | --- | --- | --- | --- |
| 100 | 0.654 | 1.51 | 0.434 | 990 |
| 300 | 0.545 | 2.43 | 0.224 | 1150 |
| 600 | 0.560 | 2.91 | 0.193 | 1280 |

The modes of S2 at 300 K, with medians weighted by the heat carried as particles
| Median frequency (THz) | Speed (km/s) | Lifetime (ps) | Mean free path (nm) |
| --- | --- | --- | --- |
| 1.4 | 0.86 | 1.3 | 0.86 |

Anharmonicity of S2
| T (K) | Width ÷ frequency, capped at 100%, mean by heat capacity | Heat capacity in overdamped modes | Anharmonic share of the rms force |
| --- | --- | --- | --- |
| 100 | 3.5% | 0.0% | 24% |
| 300 | 8.5% | 0.0% | 35% |
| 600 | 14.9% | 0.0% | 55% |

Limits and warnings
The bar is the mean's alone, and covers the mesh and the range of the third-order constants, but those constants weren't tested against DFT for S2. It doesn't cover the harmonic supercell's size, four-phonon scattering, the shift of frequencies with temperature or defects, which may matter more.
A screw axis or glide plane pairs bands on the zone's faces. Where the mesh has points there, their heat can be counted as coherence, so that share may be too high and the particle part too low. The total is hardly affected, but the figures for grains and free paths rest on the particle part.
The formula for the coherence counts beating within one layer, chain or molecular unit as flow, even where no force joins that unit to the next. So it can overstate the conductivity across weak bonds, and with it the mean, which the bar doesn't cover.
In S2 the modes' widths at 300 K average 9% of their frequencies, counting none as over 100%, and modes wider than their frequency hold 0.0% of the heat capacity. The theory takes the widths to be small, so the value is far rougher than its bar.
In S2 55% of the rms force at 600 K isn't harmonic, so its values at that temperature and above are rough.
For Ag in S2 45% of the rms force isn't harmonic at 300 K, so that element's motion is rough from there.
No separate long-range electric term is added to the phonons, so the splitting of longitudinal from transverse optical modes is missing at Γ and rough near it.
The values are for a perfect crystal, and assume that the phase survives at each temperature.

Wall time and hardware
The test of anharmonicity, the third-order constants and phono3py's three runs, in the learned potential, for S2 (60 atoms in the cell): 1,006 s on one H100 and 20 CPU cores, both shared with up to five other calculations.




